# Thermal expansion and heat capacity: PtPb3Cl10, polymorph S11

The nominal charges in PtPb3Cl10 are Pt +4, Pb +2 and Cl -1.

Thermal expansion and heat capacity of polymorph S11, from harmonic phonons in the learned potential
| At 300 K | Value | Error bar | The bar covers |
| --- | --- | --- | --- |
| Volume expansion, first order (10⁻⁶/K) | 86.2 | ±38.9 | supercell, mesh and strain; the two theories |
| Volume expansion, quasi-harmonic over volume (10⁻⁶/K) | 47.4 | ±39.1 | the two theories; the fit's range |
| Grüneisen parameter, αBV/Cv | 1.24 | ±0.56 | supercell, mesh and strain; the two theories |
| Cp (J/(K mol of atoms)) | 24.38 | ±0.77 | supercell, mesh and strain; the expansion's bar |
| Vibrational entropy (J/(K mol of atoms)) | 40.46 | ±0.03 | supercell, mesh and strain |
| Static bulk modulus (GPa) | 21.3 | ±0.1 | supercell, mesh and strain |
| Bulk modulus, quasi-harmonic over volume (GPa) | 25.5 | ±1.4 | the fit's range |
| Cp (J/(g K)) | 0.291 | ±0.009 | supercell, mesh and strain; the expansion's bar |
| Debye temperature of the hot limit, from the mean square frequency (K) | 334 | not calculated | nothing |

Linear expansion of S11 at 300 K, to first order (10⁻⁶/K)
| Run | Along a | Along b | Along c | Least principal value | Middle | Greatest |
| --- | --- | --- | --- | --- | --- | --- |
| Main | 13.6 | 27.1 | 50.5 | −2.0 | 35.8 | 52.5 |
| Repeated with other settings | 6.7 | 28.3 | 48.7 | 1.4 | 25.7 | 57.3 |

Against temperature
| T (K) | Volume expansion, first order (10⁻⁶/K) | Volume expansion, quasi-harmonic over volume (10⁻⁶/K) | Cp, first order (J/(g K)) | Bulk modulus, quasi-harmonic over volume (GPa) |
| --- | --- | --- | --- | --- |
| 100 | 72.7 | 53.1 | 0.205 | 22.6 |
| 200 | 83.4 | 53.3 | 0.270 | 23.9 |
| 300 | 86.2 | 47.4 | 0.291 | 25.5 |
| 400 | 87.3 | 41.3 | 0.302 | 27.2 |
| 600 | 88.2 | 31.3 | 0.315 | 30.9 |

Sources of the error bar on the first-order volume expansion of S11, added in quadrature
| Source | Arithmetic | Change (10⁻⁶/K) |
| --- | --- | --- |
| supercell, mesh and strain | 84.43 − 86.24 | −1.81 |
| the two theories | 47.42 − 86.24 | −38.82 |

Limits and warnings
No bar covers anharmonicity beyond the quasi-harmonic level or the functional's error. Over all directions, the two runs' linear expansions of S11 differ by up to 27.4 × 10⁻⁶/K, or 50% of the range of the main run's principal values, so the anisotropy isn't resolved.
With the force constants interpolated between the supercell's own wave vectors, S11 has imaginary modes down to 0.31i THz, which are left out of any sum that meets them. At q = (−1/4, −1/8, 3/8) in the conventional cell's reciprocal axes, interpolation gives 0.31i THz, and a supercell that holds that wave vector gives 0.31 THz. So that mode is an artefact of the interpolation. False softness tends to overstate the atoms' thermal motion, and makes other values that hang on the lowest modes less sure.
In S11 46% of the rms force at 600 K isn't harmonic, so its values at that temperature and above are rough.
For Pb in S11 51% of the rms force isn't harmonic at 300 K, so that element's motion is rough from there.
No separate long-range electric term is added to the phonons, so the splitting of longitudinal from transverse optical modes is missing at Γ and rough near it.
Values above room temperature assume that the phase survives.

Wall time and hardware
The relaxation and the phonons at rest, under strain and at each volume, with their tests, in the learned potential, for S11 (56 atoms in the cell): 26 s on one H100 and 20 CPU cores, both shared with up to five other calculations.






The quasi-harmonic bulk modulus rises on warming here, which is suspect. The scan over volume keeps the shape of least static
  energy at each volume, and not that of least free energy. In another structure, where that was tested by freeing all six
  strains, it had left the expansion above 300 K too low. So the quasi-harmonic values are rough, most of all when hot.